# A pull to the peak of the stress for F2-1: Be6Si2SeCl24

Its self-consistent runs, the preliminary ones and those for corrections included. Energies and band edges depend on the cutoff and k-points, and different programs and functionals share no zero. A gap that is reported also takes in k-points off these meshes
| Program | Functional | Cutoff (eV) | Cell | Å³/atom | k-points | Energy (eV) | Band edges on its mesh (eV) | Pressure (GPa) | Largest force (eV/Å) |
| --- | --- | --- | --- | --- | --- | --- | --- | --- | --- |
| Our DFT code | r2scan+rvv10 | 500 | Be6Si2Se1Cl24 | 24.176 | 10 | −33347.92653 | 1.0366 3.9222 | −0.000 | 0.0007 |
| Our DFT code | r2scan+rvv10 | 500 | Be6Si2Se1Cl24 | 24.176 | 36 | −33347.92653 | 1.0404 3.9222 | −0.000 | 0.0007 |
| Our DFT code | r2scan+rvv10 | 500 | Be6Si2Se1Cl24 | 24.282 | 13 | −33347.91542 | 0.9947 3.8818 | −0.135 | 0.0010 |
| Our DFT code | r2scan+rvv10 | 500 | Be6Si2Se1Cl24 | 24.525 | 13 | −33347.91160 | 0.9018 3.7922 | −0.218 | 0.0007 |
| Our DFT code | r2scan+rvv10 | 500 | Be6Si2Se1Cl24 | 24.525 | 13 | −33347.91143 | 0.9070 3.7871 | −0.219 | 0.0022 |
| Our DFT code | r2scan+rvv10 | 500 | Be6Si2Se1Cl24 | 24.280 | 13 | −33347.91457 | 0.9890 3.8750 | −0.126 | 0.0010 |
| Our DFT code | r2scan+rvv10 | 500 | Be6Si2Se1Cl24 | 24.280 | 13 | −33347.91246 | 0.9910 3.8840 | −0.131 | 0.0009 |
| Our DFT code | r2scan+rvv10 | 500 | Be6Si2Se1Cl24 | 24.280 | 13 | −33347.91228 | 0.9885 3.8828 | −0.131 | 0.0011 |
| Our DFT code | r2scan+rvv10 | 500 | Be6Si2Se1Cl24 | 24.320 | 13 | −33347.91562 | 0.9786 3.8649 | −0.147 | 0.0006 |
| Our DFT code | r2scan+rvv10 | 500 | Be6Si2Se1Cl24 | 24.740 | 13 | −33347.75626 | 0.8130 3.6989 | −0.558 | 0.0020 |
| Our DFT code | r2scan+rvv10 | 500 | Be6Si2Se1Cl24 | 24.776 | 13 | −33347.75634 | 0.7998 3.6859 | −0.570 | 0.0006 |
| Our DFT code | r2scan+rvv10 | 500 | Be6Si2Se1Cl24 | 25.359 | 13 | −33347.26669 | 0.5853 3.4746 | −1.080 | 0.0006 |
| Our DFT code | r2scan+rvv10 | 500 | Be6Si2Se1Cl24 | 25.912 | 13 | −33346.48618 | 0.3978 3.3001 | −1.544 | 0.0115 |
| Our DFT code | r2scan+rvv10 | 500 | Be6Si2Se1Cl24 | 26.084 | 13 | −33346.48824 | 0.3417 3.2392 | −1.589 | 0.0022 |
| Our DFT code | r2scan+rvv10 | 500 | Be6Si2Se1Cl24 | 26.094 | 13 | −33346.48839 | 0.3363 3.2347 | −1.590 | 0.0018 |
| Our DFT code | r2scan+rvv10 | 500 | Be6Si2Se1Cl24 | 26.087 | 13 | −33346.48843 | 0.3384 3.2362 | −1.588 | 0.0038 |
| Our DFT code | r2scan+rvv10 | 500 | Be6Si2Se1Cl24 | 26.787 | 13 | −33345.44990 | 0.1225 3.0388 | −2.051 | 0.0023 |
| Our DFT code | r2scan+rvv10 | 500 | Be6Si2Se1Cl24 | 26.722 | 13 | −33345.45028 | 0.1412 3.0572 | −2.040 | 0.0032 |
| Our DFT code | r2scan+rvv10 | 500 | Be6Si2Se1Cl24 | 27.322 | 13 | −33344.18326 | −0.0228 2.9135 | −2.456 | 0.0051 |
| Our DFT code | r2scan+rvv10 | 500 | Be6Si2Se1Cl24 | 27.232 | 13 | −33344.18391 | 0.0036 2.9378 | −2.444 | 0.0033 |
| Our DFT code | r2scan+rvv10 | 500 | Be6Si2Se1Cl24 | 27.230 | 13 | −33344.18397 | 0.0031 2.9379 | −2.441 | 0.0024 |
| Our DFT code | r2scan+rvv10 | 500 | Be6Si2Se1Cl24 | 27.677 | 13 | −33346.71392 | 0.3188 2.1885 | −0.373 | 0.0081 |
| Our DFT code | r2scan+rvv10 | 500 | Be6Si2Se1Cl24 | 27.631 | 13 | −33346.76772 | 0.3182 2.1906 | −0.417 | 0.0057 |
| Our DFT code | r2scan+rvv10 | 500 | Be6Si2Se1Cl24 | 27.192 | 13 | −33346.83123 | 0.4083 2.3046 | −0.380 | 0.0012 |
| Our DFT code | r2scan+rvv10 | 500 | Be6Si2Se1Cl24 | 26.320 | 13 | −33346.87460 | 0.5874 2.5712 | −0.129 | 0.0010 |
| Our DFT code | r2scan+rvv10 | 500 | Be6Si2Se1Cl24 | 26.471 | 13 | −33346.87880 | 0.5416 2.5366 | −0.166 | 0.0020 |
| Our DFT code | r2scan+rvv10 | 500 | Be6Si2Se1Cl24 | 26.503 | 13 | −33346.87911 | 0.5261 2.5268 | −0.168 | 0.0012 |
| Our DFT code | r2scan+rvv10 | 500 | Be6Si2Se1Cl24 | 26.565 | 13 | −33346.87941 | 0.4879 2.5112 | −0.165 | 0.0009 |
| Our DFT code | r2scan+rvv10 | 500 | Be6Si2Se1Cl24 | 26.556 | 13 | −33346.87959 | 0.4909 2.5150 | −0.162 | 0.0037 |
| Our DFT code | r2scan+rvv10 | 500 | Be6Si2Se1Cl24 | 26.568 | 13 | −33346.87990 | 0.4746 2.5172 | −0.152 | 0.0088 |
| Our DFT code | r2scan+rvv10 | 500 | Be6Si2Se1Cl24 | 26.591 | 13 | −33346.88042 | 0.4349 2.5176 | −0.143 | 0.0022 |
| Our DFT code | r2scan+rvv10 | 500 | Be6Si2Se1Cl24 | 26.668 | 13 | −33347.25681 | −0.2619 2.7002 | −0.114 | 0.0013 |
| Our DFT code | r2scan+rvv10 | 500 | Be6Si2Se1Cl24 | 26.809 | 13 | −33347.26435 | −0.3114 2.6712 | −0.043 | 0.0057 |
| Our DFT code | r2scan+rvv10 | 500 | Be6Si2Se1Cl24 | 27.101 | 13 | −33347.34189 | −0.4009 2.6314 | −0.109 | 0.0043 |
| Our DFT code | r2scan+rvv10 | 500 | Be6Si2Se1Cl24 | 26.984 | 13 | −33344.84387 | 0.0683 2.9951 | −2.243 | 0.0055 |
| Our DFT code | r2scan+rvv10 | 500 | Be6Si2Se1Cl24 | 27.461 | 13 | −33343.47314 | −0.0490 2.8873 | −2.630 | 0.0077 |
| Our DFT code | r2scan+rvv10 | 500 | Be6Si2Se1Cl24 | 27.505 | 13 | −33343.47322 | −0.0643 2.8761 | −2.637 | 0.0037 |
| Our DFT code | r2scan+rvv10 | 500 | Be6Si2Se1Cl24 | 27.369 | 13 | −33343.83478 | −0.0326 2.9060 | −2.539 | 0.0118 |
| Our DFT code | r2scan+rvv10 | 500 | Be6Si2Se1Cl24 | 27.638 | 13 | −33343.09968 | −0.0918 2.8506 | −2.729 | 0.0062 |
